# Searches of neighbouring compositions: AlAsXeO5

DFT here is VASP in r²SCAN+rVV10. “The potential” is a learned interatomic potential.

Al3As3XeO12, as DFT relaxed it:
R-3; a 12.799, b 12.799, c 13.339, α 90.0, β 90.0, γ 120.0
Al 18f 0.219 0.969 0.720
As 18f 0.114 0.697 0.446
Xe 3b 0.000 0.000 0.500
Xe 3a 0.000 0.000 0.000
O 18f 0.745 0.190 0.533
O 18f 0.032 0.754 0.397
O 18f 0.070 0.853 0.700
O 18f 0.633 0.575 0.443
Al has 4 O at 1.74–1.75 Å; As has 4 O at 1.67–1.68 Å.

The relaxation of Al3As3XeO12 on the coarser k-mesh, printed by the script:
step   energy/eV  volume/Å³  force/(eV/Å)  pressure/GPa  cycles
   1  -388.94529    655.531        0.3641         1.274      11
   2  -388.97461    642.505         0.354         1.414      10
   3  -389.03459    636.252        0.0714         0.067      11
   4  -389.03112    630.755        0.0658        -0.077      10
   5  -389.03856    630.724        0.0317        -0.031      11

VASP's OSZICAR for Al3As3XeO12, on the final 3×3×3 k-mesh:
       N       E                     dE             d eps       ncg     rms          rms(c)
DAV:   1    -0.389032949875E+03   -0.38903E+03   -0.66158E+00  2816   0.155E+01    0.432E+00
DAV:   2    -0.389043491885E+03   -0.10542E-01   -0.48946E-01  3248   0.308E+00    0.310E+00
DAV:   3    -0.389042099024E+03    0.13929E-02   -0.87764E-02  3320   0.111E+00    0.859E-01
DAV:   4    -0.389039254934E+03    0.28441E-02   -0.15856E-02  3696   0.867E-01    0.376E-01
DAV:   5    -0.389039127577E+03    0.12736E-03   -0.12484E-03  3208   0.142E-01    0.128E-01
DAV:   6    -0.389039088938E+03    0.38639E-04   -0.24628E-04  3448   0.132E-01    0.765E-02
DAV:   7    -0.389039022289E+03    0.66649E-04   -0.89247E-05  2280   0.478E-02    0.435E-02
DAV:   8    -0.389039062655E+03   -0.40366E-04   -0.90651E-06  1592   0.183E-02    0.281E-02
DAV:   9    -0.389039029263E+03    0.33393E-04   -0.52741E-06  1440   0.123E-02    0.228E-02
DAV:  10    -0.389039047771E+03   -0.18508E-04   -0.16804E-06  1440   0.105E-02    0.445E-03
DAV:  11    -0.389039047420E+03    0.35145E-06   -0.57236E-07  1400   0.369E-03
   1 F= -.38903905E+03 E0= -.38903905E+03  d E =-.119748E-36

Al2As2XeO8, as DFT relaxed it:
P-1; a 8.520, b 8.528, c 8.535, α 108.4, β 105.8, γ 114.2
Al 2i 0.417 0.718 0.459
Al 2i 0.758 0.958 0.041
As 2i 0.557 0.108 0.812
As 2i 0.796 0.745 0.687
Xe 2i 0.896 0.649 0.254
O 2i 0.742 0.114 0.954
O 2i 0.661 0.789 0.546
O 2i 0.651 0.278 0.751
O 2i 0.028 0.898 0.748
O 2i 0.441 0.165 0.928
O 2i 0.735 0.513 0.572
O 2i 0.397 0.883 0.624
O 2i 0.761 0.774 0.877
Al has 4 O at 1.74–1.76 Å; As has 4 O at 1.67–1.68 Å.

The relaxation of Al2As2XeO8 on the coarser k-mesh, printed by the script:
step   energy/eV  volume/Å³  force/(eV/Å)  pressure/GPa  cycles
   1  -274.75759    488.393        0.3721         1.127       9
   2  -274.76915    478.686        0.4109         1.272      12
   3  -274.80926     473.85        0.0797         0.019      12
   4  -274.81025    477.206        0.0498        -0.082      11
   5  -274.81304    476.953        0.0292        -0.036      10
   6  -274.81171    474.968        0.0358         0.002      10

VASP's OSZICAR for Al2As2XeO8, on the final 4×4×3 k-mesh:
       N       E                     dE             d eps       ncg     rms          rms(c)
DAV:   1    -0.274799849484E+03   -0.27480E+03   -0.46237E+00  8560   0.155E+01    0.366E+00
DAV:   2    -0.274814329172E+03   -0.14480E-01   -0.30674E-01  9768   0.253E+00    0.258E+00
DAV:   3    -0.274813462815E+03    0.86636E-03   -0.41981E-02  9984   0.104E+00    0.579E-01
DAV:   4    -0.274812525850E+03    0.93696E-03   -0.49900E-03 10208   0.700E-01    0.214E-01
DAV:   5    -0.274812445363E+03    0.80488E-04   -0.17939E-03 10752   0.230E-01    0.114E-01
DAV:   6    -0.274812389206E+03    0.56157E-04   -0.33991E-04 10000   0.159E-01    0.202E-02
DAV:   7    -0.274812401130E+03   -0.11924E-04   -0.44291E-05  7080   0.556E-02    0.113E-02
DAV:   8    -0.274812393053E+03    0.80772E-05   -0.10810E-05  4912   0.232E-02    0.631E-03
DAV:   9    -0.274812397705E+03   -0.46518E-05   -0.23776E-06  4368   0.147E-02
   1 F= -.27481240E+03 E0= -.27481240E+03  d E =-.277206E-39

AlAsO5, as DFT relaxed it:
Pc; a 5.113, b 10.347, c 9.729, α 90.0, β 119.8, γ 90.0
Al 2a 0.005 0.418 0.425
Al 2a 0.635 0.916 0.062
As 2a 0.698 0.613 0.135
As 2a 0.942 0.116 0.351
O 2a 0.917 0.926 0.011
O 2a 0.287 0.073 0.386
O 2a 0.382 0.449 0.484
O 2a 0.778 0.457 0.806
O 2a 0.157 0.263 0.091
O 2a 0.207 0.229 0.987
O 2a 0.881 0.726 0.817
O 2a 0.679 0.042 0.190
O 2a 0.982 0.590 0.098
O 2a 0.645 0.229 0.655
Al has 4 O at 1.73–1.75 Å; As has 4 O at 1.66–1.68 Å; O–O contacts of 1.21 Å.

The relaxation of AlAsO5 on the coarser k-mesh, printed by the script:
step   energy/eV  volume/Å³  force/(eV/Å)  pressure/GPa  cycles
   1  -251.19487    456.684        0.3732         1.193      22
   2  -251.21711    447.605        0.3743         1.277      16
   3  -251.24967    445.528        0.0916         0.021      14
   4  -251.25166    446.791        0.0321        -0.062      12

VASP's OSZICAR for AlAsO5, on the final 5×3×3 k-mesh:
       N       E                     dE             d eps       ncg     rms          rms(c)
DAV:   1     0.398705280102E+04    0.39871E+04   -0.72721E+04 14708   0.510E+03
DAV:   2     0.796336014283E+03   -0.31907E+04   -0.28634E+04 10304   0.158E+03
DAV:   3    -0.192276634907E+03   -0.98861E+03   -0.92016E+03 11848   0.422E+02
DAV:   4    -0.320462682623E+03   -0.12819E+03   -0.12491E+03 11616   0.164E+02
DAV:   5    -0.327422328394E+03   -0.69596E+01   -0.68809E+01 12520   0.465E+01
DAV:   6    -0.327656283064E+03   -0.23395E+00   -0.23283E+00 12312   0.747E+00    0.349E+01
DAV:   7    -0.257343826203E+03    0.70312E+02   -0.11617E+01 15000   0.318E+01    0.240E+01
DAV:   8    -0.251005593733E+03    0.63382E+01   -0.54281E+01 15384   0.473E+01    0.121E+01
DAV:   9    -0.250996782836E+03    0.88109E-02   -0.41381E+00 12576   0.120E+01    0.867E+00
DAV:  10    -0.251065887317E+03   -0.69104E-01   -0.43394E-01 13568   0.608E+00    0.499E+00
DAV:  11    -0.251233480407E+03   -0.16759E+00   -0.42827E-01 12728   0.525E+00    0.849E-01
DAV:  12    -0.251246106702E+03   -0.12626E-01   -0.76432E-02 10152   0.185E+00    0.562E-01
DAV:  13    -0.251249522671E+03   -0.34160E-02   -0.18831E-02 12680   0.870E-01    0.225E-01
DAV:  14    -0.251250597916E+03   -0.10752E-02   -0.34335E-03 13440   0.336E-01    0.144E-01
DAV:  15    -0.251251364608E+03   -0.76669E-03   -0.51441E-04 12792   0.168E-01    0.791E-02
DAV:  16    -0.251251827980E+03   -0.46337E-03   -0.33469E-04 12392   0.114E-01    0.393E-02
DAV:  17    -0.251251940847E+03   -0.11287E-03   -0.17095E-04 11344   0.788E-02    0.140E-02
DAV:  18    -0.251251953803E+03   -0.12956E-04   -0.45478E-05  9808   0.523E-02    0.973E-03
DAV:  19    -0.251251964561E+03   -0.10758E-04   -0.85092E-06  7184   0.201E-02    0.554E-03
DAV:  20    -0.251251969853E+03   -0.52919E-05   -0.72752E-06  7232   0.144E-02
   1 F= -.25125197E+03 E0= -.25125197E+03  d E =-.307960E-30  mag=     4.0000

AlAsXeO4, as DFT relaxed it:
P21; a 9.205, b 5.551, c 10.140, α 90.0, β 90.0, γ 90.0
Al 2a 0.407 0.216 0.664
Al 2a 0.908 0.716 0.835
As 2a 0.094 0.216 0.834
As 2a 0.594 0.715 0.665
Xe 2a 0.340 0.713 0.002
Xe 2a 0.161 0.711 0.501
O 2a 0.249 0.177 0.754
O 2a 0.748 0.678 0.747
O 2a 0.373 0.204 0.496
O 2a 0.875 0.705 0.004
O 2a 0.024 0.481 0.791
O 2a 0.481 0.494 0.709
O 2a 0.019 0.494 0.210
O 2a 0.477 0.481 0.292
Al has 4 O at 1.73–1.75 Å; As has 4 O at 1.66–1.67 Å.

The relaxation of AlAsXeO4 on the coarser k-mesh, printed by the script:
step   energy/eV  volume/Å³  force/(eV/Å)  pressure/GPa  cycles
   1  -321.32067    517.432        0.3096         1.069       8
   2  -321.28327    527.835        0.3156         -0.04      14
   3  -321.34712    519.214        0.0692        -0.169      12
   4  -321.34859    518.686          0.05        -0.113       9
   5    -321.349    518.325         0.045          0.07       9
   6  -321.34907    518.763        0.0553         -0.02       9
   7  -321.34918    518.663        0.0409        -0.121      10
   8   -321.3524    518.105        0.0186        -0.012       9

VASP's OSZICAR for AlAsXeO4, on the final 4×3×3 k-mesh:
       N       E                     dE             d eps       ncg     rms          rms(c)
DAV:   1    -0.321350775047E+03   -0.32135E+03   -0.51612E+00  5272   0.151E+01    0.377E+00
DAV:   2    -0.321358208179E+03   -0.74331E-02   -0.31336E-01  6104   0.280E+00    0.249E+00
DAV:   3    -0.321356887498E+03    0.13207E-02   -0.83254E-02  6560   0.140E+00    0.618E-01
DAV:   4    -0.321353979037E+03    0.29085E-02   -0.12043E-02  6760   0.845E-01    0.282E-01
DAV:   5    -0.321353838856E+03    0.14018E-03   -0.29790E-03  6640   0.267E-01    0.981E-02
DAV:   6    -0.321353821680E+03    0.17177E-04   -0.40770E-04  7168   0.147E-01    0.432E-02
DAV:   7    -0.321353822806E+03   -0.11263E-05   -0.55181E-05  5000   0.488E-02
   1 F= -.32135382E+03 E0= -.32135382E+03  d E =-.339545E-35

AlAsO4, as DFT relaxed it:
Cmmm; a 5.984, b 6.306, c 2.828, α 90.0, β 90.0, γ 90.0
Al 2c 0.500 0.000 0.500
As 2a 0.000 0.000 0.000
O 4g 0.700 0.000 0.000
O 4j 0.500 0.309 0.500
Al has 6 O at 1.85–1.95 Å; As has 6 O at 1.79–1.86 Å.

The relaxation of AlAsO4 on the coarser k-mesh, printed by the script:
step  energy/eV  volume/Å³  force/(eV/Å)  pressure/GPa  cycles
   1  -57.46881     53.956        0.1357        -1.712       9
   2  -57.47553     53.371        0.0091          0.05      10

VASP's OSZICAR for AlAsO4, on the final 8×5×5 k-mesh:
       N       E                     dE             d eps       ncg     rms          rms(c)
DAV:   1    -0.574761716723E+02   -0.57476E+02   -0.13594E+00  5120   0.119E+01    0.152E+00
DAV:   2    -0.574764474054E+02   -0.27573E-03   -0.52222E-02  6272   0.185E+00    0.128E+00
DAV:   3    -0.574760400807E+02    0.40732E-03   -0.34680E-03  5952   0.459E-01    0.633E-01
DAV:   4    -0.574761016496E+02   -0.61569E-04   -0.70404E-04  6464   0.237E-01    0.380E-02
DAV:   5    -0.574761169200E+02   -0.15270E-04   -0.65316E-05  6496   0.915E-02    0.193E-02
DAV:   6    -0.574761257015E+02   -0.87815E-05   -0.51778E-06  6336   0.227E-02    0.124E-02
DAV:   7    -0.574761332037E+02   -0.75022E-05   -0.90753E-07  4720   0.926E-03    0.156E-03
DAV:   8    -0.574761339074E+02   -0.70375E-06   -0.25453E-07  4128   0.680E-03
   1 F= -.57476134E+02 E0= -.57476134E+02  d E =-.253424E-41

O, as DFT relaxed it:
C2/m; a 5.628, b 3.272, c 4.215, α 90.0, β 121.6, γ 90.0
O 4i 0.521 0.500 0.156
O–O contacts of 1.21 Å.

The relaxation of O on the coarser k-mesh, printed by the script:
step  energy/eV  volume/Å³  force/(eV/Å)  pressure/GPa  cycles
   1    -11.602     37.096        1.6861          -3.3      19
   2   -11.6032     36.359        1.6812        -3.323      12
   3   -11.6108     32.084        1.4125         -2.62      13
   4  -11.61164     31.813        1.3278         3.004      12
   5  -11.62405     36.474        0.3525        -0.935      14
   6  -11.62739     34.811        0.1658        -0.515      12
   7  -11.62689     31.366        0.0635          0.44      13
   8  -11.63092     33.064        0.2554        -0.515      13
   9  -11.63252     32.194          0.31        -0.506      11
  10  -11.63317      32.34        0.2846         0.635      12
  11  -11.63546     32.888        0.1295        -0.302      12
  12  -11.63578     32.996         0.105        -0.259      11
  13  -11.63597     33.188        0.0412        -0.012      12
  14  -11.63599     33.132        0.0677        -0.212      12
  15  -11.63602     33.067        0.0034        -0.077      12

VASP's OSZICAR for O, on the final 13×12×9 k-mesh:
       N       E                     dE             d eps       ncg     rms          rms(c)
DAV:   1     0.924375863719E+02    0.92438E+02   -0.62604E+03 53468   0.766E+02
DAV:   2    -0.906660554655E+01   -0.10150E+03   -0.86607E+02 66448   0.290E+02
DAV:   3    -0.157668551787E+02   -0.67002E+01   -0.65995E+01 77008   0.691E+01
DAV:   4    -0.158820918928E+02   -0.11524E+00   -0.11513E+00 69795   0.116E+01
DAV:   5    -0.158847923433E+02   -0.27005E-02   -0.27000E-02 74708   0.195E+00
DAV:   6    -0.158848737727E+02   -0.81429E-04   -0.81420E-04 71703   0.354E-01    0.607E+00
DAV:   7    -0.115517134293E+02    0.43332E+01   -0.76152E-01 62235   0.124E+01    0.411E+00
DAV:   8    -0.116418191691E+02   -0.90106E-01   -0.29693E-01 72888   0.553E+00    0.193E+00
DAV:   9    -0.116138672033E+02    0.27952E-01   -0.87766E-02 82500   0.281E+00    0.983E-01
DAV:  10    -0.116348088919E+02   -0.20942E-01   -0.29328E-02 63384   0.196E+00    0.320E-01
DAV:  11    -0.116356512705E+02   -0.84238E-03   -0.21235E-03 70114   0.524E-01    0.127E-01
DAV:  12    -0.116357507495E+02   -0.99479E-04   -0.32635E-04 62334   0.227E-01    0.687E-02
DAV:  13    -0.116358715264E+02   -0.12078E-03   -0.10600E-04 60805   0.107E-01    0.123E-02
DAV:  14    -0.116358759676E+02   -0.44412E-05   -0.63768E-06 76545   0.201E-02    0.783E-03
DAV:  15    -0.116358776485E+02   -0.16809E-05   -0.58873E-06 62097   0.245E-02    0.395E-03
DAV:  16    -0.116358775743E+02    0.74216E-07   -0.82426E-07 63189   0.829E-03
   1 F= -.11635878E+02 E0= -.11635878E+02  d E =-.120708E-17  mag=     2.0000

As2O5, as DFT relaxed it:
P212121; a 4.629, b 8.478, c 8.659, α 90.0, β 90.0, γ 90.0
As 4a 0.884 0.033 0.716
As 4a 0.878 0.652 0.098
O 4a 0.053 0.504 0.976
O 4a 0.207 0.725 0.752
O 4a 0.899 0.316 0.456
O 4a 0.134 0.607 0.257
O 4a 0.673 0.478 0.167
As has 4 or 6 O at 1.68–1.85 Å.

The relaxation of As2O5 on the coarser k-mesh, printed by the script:
step   energy/eV  volume/Å³  force/(eV/Å)  pressure/GPa  cycles
   1  -264.61641    344.023        0.0732        -1.025       8
   2   -264.6367    339.854        0.0317        -0.042      11

VASP's OSZICAR for As2O5, on the final 5×3×3 k-mesh:
       N       E                     dE             d eps       ncg     rms          rms(c)
DAV:   1    -0.264625065410E+03   -0.26463E+03   -0.55908E+00  4504   0.177E+01    0.230E+00
DAV:   2    -0.264645007642E+03   -0.19942E-01   -0.47059E-01  4752   0.356E+00    0.119E+00
DAV:   3    -0.264641378134E+03    0.36295E-02   -0.61461E-02  5056   0.156E+00    0.400E-01
DAV:   4    -0.264640689726E+03    0.68841E-03   -0.58072E-03  5152   0.642E-01    0.217E-01
DAV:   5    -0.264640510632E+03    0.17909E-03   -0.18279E-03  6352   0.300E-01    0.298E-02
DAV:   6    -0.264640546265E+03   -0.35634E-04   -0.18953E-04  4216   0.107E-01    0.160E-02
DAV:   7    -0.264640571218E+03   -0.24953E-04   -0.34183E-05  3928   0.387E-02    0.832E-03
DAV:   8    -0.264640570107E+03    0.11104E-05   -0.74913E-06  2496   0.211E-02
   1 F= -.26464057E+03 E0= -.26464057E+03  d E =-.100789E-34

The lowest states of the two searches for AlAsO4, in the potential:
group  atoms  Å³/atom  meV/atom
P3121     18    13.49       0.0
P3121     18    13.48       0.0
Cmmm       6     8.78       0.9
Cmmm       6     8.78       0.9
P-1       18     8.79       1.7
P-1       24     8.78       2.3
P-1       24     8.78       2.3
P21/c     12     8.79       4.6
P21/c     12     8.79       4.6
P1        54    13.67       6.0
P-1       12    12.43       7.0
C2        54    13.79       9.3

The lowest of them:
P3121; a 5.004, b 5.004, c 11.199, α 90.0, β 90.0, γ 120.0
Al 3a 0.543 0.543 0.000
As 3b 0.545 0.545 0.500
O 6c 0.406 0.300 0.386
O 6c 0.884 0.596 0.546
Al has 4 O at 1.74–1.75 Å; As has 4 O at 1.66–1.67 Å.

The lowest states of the two searches for AlAsO5, in the potential:
group  atoms  Å³/atom  meV/atom
Pc        28    16.31       0.0
P1        28    16.31       0.0
P21/c     28    16.04       0.1
P21/c     28    16.04       0.1
P1        28    16.33       0.2
P21/c     28    15.98       0.2
P21/c     28    15.98       0.2
P1        28    15.92       0.8
P1        28    16.16       0.8
P1        28    15.97       1.0
P1        28    15.90       1.3
P21/c     56    14.89      20.4

The lowest of them:
Pc; a 5.171, b 10.338, c 9.862, α 90.0, β 120.0, γ 90.0
Al 2a 0.002 0.417 0.421
Al 2a 0.638 0.916 0.064
As 2a 0.695 0.611 0.130
As 2a 0.945 0.113 0.356
O 2a 0.907 0.928 0.008
O 2a 0.286 0.070 0.396
O 2a 0.377 0.448 0.484
O 2a 0.782 0.461 0.797
O 2a 0.158 0.264 0.094
O 2a 0.207 0.229 0.992
O 2a 0.888 0.729 0.821
O 2a 0.691 0.038 0.195
O 2a 0.966 0.586 0.088
O 2a 0.653 0.232 0.652
Al has 4 O at 1.73–1.75 Å; As has 4 O at 1.65–1.67 Å; O–O contacts of 1.21 Å.

The lowest states of the two searches for AlAsXeO4, in the potential:
group  atoms  Å³/atom  meV/atom
Pna21     28    18.48       0.0
Pna21     28    18.49       0.0
Pna21     28    18.63       0.4
R32       14    24.05       7.5
C2        14    24.03       7.5
C2        28    24.04       7.5
R-3       14    24.05       7.5
R-3       14    24.05       7.5
P-1       28    23.65       8.6
P1        28    24.62       9.1
P1        42    24.82       9.2
Pm        28    21.26      10.0

The lowest of them:
P21; a 9.180, b 5.542, c 10.170, α 90.0, β 90.0, γ 90.0
Al 2a 0.593 0.784 0.663
Al 2a 0.093 0.285 0.837
As 2a 0.905 0.785 0.836
As 2a 0.405 0.284 0.664
Xe 2a 0.656 0.288 0.002
Xe 2a 0.845 0.288 0.502
O 2a 0.751 0.818 0.755
O 2a 0.251 0.319 0.746
O 2a 0.630 0.794 0.496
O 2a 0.129 0.294 0.004
O 2a 0.978 0.523 0.794
O 2a 0.516 0.508 0.705
O 2a 0.984 0.509 0.206
O 2a 0.522 0.521 0.295
Al has 4 O at 1.73–1.74 Å; As has 4 O at 1.65–1.66 Å.

The lowest states of the two searches for Al2As2XeO10, in the potential:
group  atoms  Å³/atom  meV/atom
P1        15    20.20       0.0
P1        15    20.19       0.1
P1        45    18.37       1.7
P1        60    20.62       2.1
P1        45    18.62       2.7
P1        45    18.73       3.0
P-1       30    17.92      13.3
P1        60    17.80      13.4
Cm        30    18.23      13.5
P1        15    18.31      13.5
P-1       30    17.66      13.6
P1        30    18.42      13.6

The lowest of them:
P1; a 5.481, b 5.483, c 11.960, α 87.1, β 77.3, γ 60.0
Al 0.409 0.514 0.356
Al 0.579 0.898 0.646
As 0.743 0.848 0.355
As 0.244 0.564 0.648
Xe 0.239 0.131 0.069
O 0.565 0.719 0.307
O 0.892 0.693 0.696
O 0.631 0.458 0.907
O 0.814 0.237 0.855
O 0.663 0.873 0.497
O 0.325 0.539 0.505
O 0.650 0.164 0.306
O 0.338 0.777 0.696
O 0.095 0.634 0.306
O 0.421 0.248 0.696
Al has 4 O at 1.73–1.74 Å; As has 4 O at 1.66 Å; O–O contacts of 1.21 Å.

The lowest states of the two searches for Al2As2XeO8, in the potential:
group  atoms  Å³/atom  meV/atom
C2/c      26    18.78       0.0
C2/c      26    18.79       0.0
Pc        26    18.22       0.9
Pc        26    18.22       0.9
Pc        26    18.20       1.2
P1        26    18.30       3.2
P1        26    18.31       3.2
P1        26    18.30       3.2
P1        52    18.30       3.2
P1        26    18.35       3.4
P21       26    18.35       3.4
P21       26    18.35       3.4

The lowest of them:
P-1; a 8.602, b 8.605, c 8.606, α 106.3, β 108.6, γ 113.6
Al 2i 0.283 0.578 0.544
Al 2i 0.034 0.239 0.956
As 2i 0.899 0.452 0.193
As 2i 0.258 0.206 0.307
Xe 2i 0.355 0.105 0.750
O 2i 0.887 0.268 0.047
O 2i 0.220 0.340 0.453
O 2i 0.730 0.363 0.252
O 2i 0.111 0.978 0.249
O 2i 0.851 0.574 0.087
O 2i 0.487 0.264 0.413
O 2i 0.120 0.599 0.381
O 2i 0.218 0.239 0.119
Al has 4 O at 1.73–1.75 Å; As has 4 O at 1.66–1.67 Å.

The lowest states of the two searches for Al2As2Xe3O10, in the potential:
group  atoms  Å³/atom  meV/atom
P1        34    23.05       0.0
P1        34    23.26       0.2
P1        34    23.21       0.3
P1        34    23.37       0.6
P1        34    23.75       0.9
P1        34    23.56       0.9
P1        34    23.55      25.8
P1        34    23.60      26.1
P1        34    25.54      31.6
P1        34    23.51      46.8
P1        34    23.68      47.5
P1        51    23.50      47.7

The lowest of them:
P1; a 5.583, b 5.584, c 25.285, α 83.9, β 89.8, γ 90.0
Al 0.399 0.618 0.778
Al 0.965 0.962 0.210
Al 0.900 0.276 0.709
Al 0.340 0.429 0.280
As 0.899 0.739 0.779
As 0.844 0.463 0.209
As 0.400 0.155 0.707
As 0.461 0.928 0.281
Xe 0.901 0.362 0.402
Xe 0.903 0.774 0.584
Xe 0.402 0.066 0.086
Xe 0.901 0.130 0.903
Xe 0.401 0.606 0.954
Xe 0.404 0.300 0.532
O 0.289 0.845 0.436
O 0.504 0.850 0.432
O 0.902 0.726 0.041
O 0.897 0.517 0.059
O 0.037 0.439 0.260
O 0.557 0.454 0.228
O 0.899 0.569 0.728
O 0.899 0.034 0.760
O 0.748 0.937 0.262
O 0.268 0.952 0.230
O 0.399 0.323 0.759
O 0.400 0.859 0.726
O 0.157 0.230 0.671
O 0.644 0.230 0.671
O 0.404 0.155 0.317
O 0.404 0.667 0.317
O 0.654 0.666 0.815
O 0.143 0.666 0.815
O 0.901 0.236 0.173
O 0.900 0.724 0.173
Al has 4 O at 1.75–1.77 Å; As has 4 O at 1.66–1.69 Å; O–O contacts of 1.21 Å.

The lowest states of the two searches for Al3As3XeO12, in the potential:
group  atoms  Å³/atom  meV/atom
R-3       38    17.25       0.0
P-43n     38    19.00       6.4
P-43n     38    19.00       6.4
P1        38    20.02      25.8
P1        57    17.81      43.5
P1        38    17.81      43.5
P1        19    17.82      43.5
Pmn21     38    15.81      59.1
Cmcm      38    12.54      59.4
Cm        57    16.17      59.8
Cm        57    16.16      59.9
P1        19    17.64      61.9

The lowest of them:
R-3; a 12.854, b 12.854, c 13.744, α 90.0, β 90.0, γ 120.0
Al 18f 0.222 0.972 0.723
As 18f 0.111 0.694 0.443
Xe 3b 0.000 0.000 0.500
Xe 3a 0.000 0.000 0.000
O 18f 0.750 0.194 0.538
O 18f 0.029 0.747 0.391
O 18f 0.075 0.856 0.704
O 18f 0.636 0.581 0.449
Al has 4 O at 1.74 Å; As has 4 O at 1.66–1.67 Å.
